# A search for the first reaction for S1: RbYbAu3

Its self-consistent runs, the preliminary ones and those for corrections included. Energies and band edges depend on the cutoff and k-points, and different programs and functionals share no zero
| Program | Functional | Cutoff (eV) | Cell | Å³/atom | k-points | Energy (eV) | Pressure (GPa) | Largest force (eV/Å) |
| --- | --- | --- | --- | --- | --- | --- | --- | --- |
| VASP | r2scan+rvv10 (spin) | 500 | Au2Rb2 | 35.969 | 12 | −131.64903 |  | 0.1670 |
| VASP | r2scan+rvv10 | 600 | Au2Rb2 | 34.799 | 12 | −131.68520 | −0.026 | 0.0050 |
| VASP | r2scan+rvv10 | 600 | Au2Rb2 | 34.799 | 45 | −131.68785 | −0.046 | 0.0124 |
| VASP | r2scan+rvv10 | 600 | Au2Rb2 | 34.799 | 37 | −131.68791 | −0.047 | 0.0131 |
| VASP | r2scan+rvv10 (spin) | 500 | Yb1Au2 | 20.716 | 12 | −136.00201 |  | 0.0338 |
| VASP | r2scan+rvv10 (spin) | 600 | Yb1Au2 | 20.397 | 21 | −136.04931 | −0.064 | 0.0077 |
| VASP | r2scan+rvv10 | 500 | Yb1Au2 | 20.397 | 48 | −135.97342 |  | 0.0599 |
| VASP | r2scan+rvv10 (spin) | 500 | Yb1Au2 | 20.397 | 48 | −135.98494 |  | 0.0598 |
| VASP | r2scan+rvv10 (spin) | 500 | Yb2Au4 | 20.397 | 50 | −271.95906 |  | 0.0762 |
| VASP | r2scan+rvv10 (spin) | 500 | Yb1Au2 | 20.397 | 50 | −135.97830 |  | 0.0751 |
| VASP | r2scan+rvv10 (spin) | 500 | Yb2Au4 | 20.397 | 30 | −271.96956 |  | 0.0782 |
| VASP | r2scan+rvv10 (spin) | 500 | Yb1Au2 | 20.397 | 46 | −135.98287 |  | 0.0839 |
| VASP | r2scan+rvv10 (spin) | 600 | Yb1Au2 | 20.397 | 180 | −136.01362 | −0.119 | 0.0552 |
| VASP | r2scan+rvv10 (spin) | 500 | Rb1Au1 | 34.574 | 10 | −65.80249 |  | 0.0000 |
| VASP | r2scan+rvv10 | 600 | Rb1Au1 | 32.938 | 8 | −65.80132 | 0.039 | 0.0000 |
| VASP | r2scan+rvv10 | 600 | Rb1Au1 | 32.938 | 28 | −65.80890 | −0.032 | 0.0000 |
| VASP | r2scan+rvv10 (spin) | 500 | Mg4O8 | 9.434 | 8 | −85.56784 |  | 0.1088 |
| VASP | r2scan+rvv10 | 600 | Mg4O8 | 9.289 | 6 | −85.58660 | 0.085 | 0.0065 |
| VASP | r2scan+rvv10 | 600 | Mg4O8 | 9.289 | 22 | −85.58614 | 0.089 | 0.0067 |
| VASP | r2scan+rvv10 (spin) | 500 | Mg1O1 | 9.263 | 16 | −15.89598 |  | 0.0000 |
| VASP | r2scan+rvv10 | 600 | Mg1O1 | 9.173 | 16 | −15.89379 | 0.041 | 0.0000 |
| VASP | r2scan+rvv10 | 600 | Mg1O1 | 9.173 | 47 | −15.89402 | 0.042 | 0.0000 |
| VASP | r2scan+rvv10 (spin) | 500 | Mg12O12 | 9.341 | 7 | −189.66485 |  | 0.0317 |
| VASP | r2scan+rvv10 | 600 | Mg12O12 | 9.227 | 6 | −189.64492 | 0.024 | 0.0032 |
| VASP | r2scan+rvv10 | 600 | Mg12O12 | 9.227 | 14 | −189.64770 | 0.016 | 0.0028 |
| VASP | r2scan+rvv10 (spin) | 500 | Mg8O8 | 9.372 | 8 | −126.07959 |  | 0.0653 |
| VASP | r2scan+rvv10 | 600 | Mg8O8 | 9.251 | 8 | −126.07333 | 0.035 | 0.0068 |
| VASP | r2scan+rvv10 | 600 | Mg8O8 | 9.251 | 21 | −126.07379 | 0.041 | 0.0067 |
| VASP | r2scan+rvv10 (spin) | 500 | Mg1Au1 | 17.612 | 14 | −54.60433 |  | 0.0000 |
| VASP | r2scan+rvv10 (spin) | 600 | Mg1Au1 | 17.209 | 28 | −54.67488 | 0.118 | 0.0000 |
| VASP | r2scan+rvv10 (spin) | 500 | Mg1Au1 | 17.209 | 55 | −54.64810 |  | 0.0000 |
| VASP | r2scan+rvv10 | 500 | Mg1Au1 | 17.209 | 55 | −54.64810 |  | 0.0000 |
| VASP | r2scan+rvv10 | 600 | Mg1Au1 | 17.209 | 140 | −54.65302 | −0.029 | 0.0000 |
| VASP | r2scan+rvv10 (spin) | 500 | Rb2Au3 | 29.245 | 11 | −181.44996 |  | 0.0590 |
| VASP | r2scan+rvv10 | 600 | Rb2Au3 | 28.391 | 15 | −181.56351 | −0.011 | 0.0015 |
| VASP | r2scan+rvv10 (spin) | 500 | Rb2Au3 | 28.391 | 40 | −181.50052 |  | 0.0124 |
| VASP | r2scan+rvv10 | 500 | Rb2Au3 | 28.391 | 40 | −181.50052 |  | 0.0143 |
| VASP | r2scan+rvv10 | 600 | Rb2Au3 | 28.391 | 65 | −181.50576 | 0.021 | 0.0155 |
| VASP | r2scan+rvv10 (spin) | 500 | Yb12O16 | 12.936 | 8 | −607.66871 |  | 0.1292 |
| VASP | r2scan+rvv10 (spin) | 500 | Yb1O1 | 13.408 | 16 | −46.96841 |  | 0.0000 |
| VASP | r2scan+rvv10 | 600 | Yb1O1 | 13.317 | 35 | −46.99202 | 0.282 | 0.0000 |
| VASP | r2scan+rvv10 (spin) | 500 | Yb1O1 | 13.317 | 29 | −46.97009 |  | 0.0000 |
| VASP | r2scan+rvv10 | 500 | Yb1O1 | 13.317 | 29 | −46.97006 |  | 0.0000 |
| VASP | r2scan+rvv10 | 600 | Yb1O1 | 13.317 | 145 | −46.99169 | 0.143 | 0.0000 |
